# A search for the voltage window for S1: LiGaPdI4

Its self-consistent runs, the preliminary ones and those for corrections included. Energies and band edges depend on the cutoff and k-points, and different programs and functionals share no zero
| Program | Functional | Cutoff (eV) | Cell | Å³/atom | k-points | Energy (eV) | Pressure (GPa) | Largest force (eV/Å) |
| --- | --- | --- | --- | --- | --- | --- | --- | --- |
| VASP | r2scan+rvv10 (spin) | 500 | Ga4Pd8 | 14.585 | 12 | −220.20502 |  | 0.1145 |
| VASP | r2scan+rvv10 | 600 | Ga4Pd8 | 14.441 | 16 | −220.30034 | 0.067 | 0.0079 |
| VASP | r2scan+rvv10 (spin) | 500 | Ga4Pd8 | 14.441 | 36 | −220.22073 |  | 0.0338 |
| VASP | r2scan+rvv10 | 500 | Ga4Pd8 | 14.441 | 36 | −220.22073 |  | 0.0338 |
| VASP | r2scan+rvv10 | 600 | Ga4Pd8 | 14.441 | 60 | −220.30290 | −0.013 | 0.0335 |
| VASP | r2scan+rvv10 (spin) | 500 | Li1I1 | 26.575 | 10 | −31.13830 |  | 0.0000 |
| VASP | r2scan+rvv10 | 600 | Li1I1 | 26.802 | 8 | −31.13117 | −0.007 | 0.0000 |
| VASP | r2scan+rvv10 | 600 | Li1I1 | 26.802 | 20 | −31.14551 | −0.154 | 0.0000 |
| VASP | r2scan+rvv10 (spin) | 500 | Li4Ga4I16 | 39.202 | 5 | −469.68054 |  | 0.0755 |
| VASP | r2scan+rvv10 | 600 | Li4Ga4I16 | 36.425 | 3 | −469.87655 | −0.031 | 0.0133 |
| VASP | r2scan+rvv10 | 600 | Li4Ga4I16 | 36.425 | 11 | −469.93204 | −0.075 | 0.0184 |
| VASP | r2scan+rvv10 (spin) | 500 | Ga4I12 | 43.405 | 6 | −344.58291 |  | 0.0959 |
| VASP | r2scan+rvv10 | 600 | Ga4I12 | 40.642 | 4 | −344.68923 | −0.014 | 0.0090 |
| VASP | r2scan+rvv10 | 600 | Ga4I12 | 40.642 | 14 | −344.69143 | −0.021 | 0.0092 |
